# More states and competing phases in DFT: Cs8Na8LiGaCuAgCl20

DFT here is VASP in r²SCAN+rVV10.

S3, as DFT relaxed it:
P1; a 9.166, b 10.108, c 13.297, α 100.9, β 105.4, γ 90.1
Cs 0.252 0.613 0.014
Cs 0.777 0.681 0.746
Cs 0.278 0.324 0.251
Cs 0.779 0.464 0.021
Cs 0.214 0.063 0.500
Cs 0.726 0.192 0.248
Cs 0.247 0.854 0.770
Cs 0.750 0.882 0.468
Na 0.390 0.431 0.744
Na 0.983 0.040 0.989
Na 0.334 0.922 0.224
Na 0.621 0.317 0.536
Na 0.005 0.470 0.519
Na 0.407 0.641 0.494
Na 0.626 0.094 0.771
Na 0.999 0.262 0.756
Li 0.654 0.849 0.007
Ga 0.026 0.700 0.307
Cu 0.908 0.842 0.199
Ag 0.365 0.194 0.975
Cl 0.103 0.520 0.742
Cl 0.913 0.778 0.017
Cl 0.688 0.344 0.747
Cl 0.515 0.661 0.884
Cl 0.287 0.978 0.031
Cl 0.078 0.296 0.981
Cl 0.970 0.467 0.294
Cl 0.672 0.067 0.973
Cl 0.500 0.397 0.111
Cl 0.298 0.688 0.296
Cl 0.052 0.044 0.228
Cl 0.900 0.220 0.528
Cl 0.646 0.847 0.183
Cl 0.490 0.103 0.385
Cl 0.322 0.407 0.531
Cl 0.102 0.729 0.501
Cl 0.909 0.002 0.761
Cl 0.685 0.544 0.478
Cl 0.501 0.876 0.623
Cl 0.320 0.187 0.773
Cs has 6 or 7 Cl at 3.22–3.73 Å; Na has 5 or 6 Cl at 2.62–3.12 Å; Li has 4 Cl at 2.35–2.46 Å; Ga has 3 Cl at 2.38–2.54 Å; Cu has 3 Cl at 2.34–2.41 Å; Ag has 4 Cl at 2.53–2.84 Å; Ga–Cu contacts of 2.28 Å.

The relaxation of S3 on the coarser k-mesh, printed by the script:
step   energy/eV  volume/Å³  force/(eV/Å)  pressure/GPa  cycles
   1  -474.15233   1170.672        0.2577         0.022      15
   2  -474.13622    1147.41        0.2524         0.418      11
   3  -474.17895   1164.637        0.0234         0.108      11

VASP's OSZICAR for S3, on the final 3×3×2 k-mesh:
       N       E                     dE             d eps       ncg     rms          rms(c)
DAV:   1    -0.474214525594E+03   -0.47421E+03   -0.82301E+00  5016   0.109E+01    0.521E+00
DAV:   2    -0.474185979993E+03    0.28546E-01   -0.63390E-01  6488   0.562E+00    0.393E+00
DAV:   3    -0.474183493931E+03    0.24861E-02   -0.15524E-01  6352   0.196E+00    0.226E+00
DAV:   4    -0.474185161435E+03   -0.16675E-02   -0.65151E-02  6912   0.176E+00    0.150E+00
DAV:   5    -0.474185649938E+03   -0.48850E-03   -0.15453E-02  6432   0.326E-01    0.132E+00
DAV:   6    -0.474183919445E+03    0.17305E-02   -0.75582E-03  7280   0.573E-01    0.930E-01
DAV:   7    -0.474183151703E+03    0.76774E-03   -0.15409E-02  6912   0.702E-01    0.625E-01
DAV:   8    -0.474182621193E+03    0.53051E-03   -0.43073E-03  6568   0.371E-01    0.935E-02
DAV:   9    -0.474182675171E+03   -0.53978E-04   -0.79991E-04  6096   0.753E-02    0.559E-02
DAV:  10    -0.474182692685E+03   -0.17513E-04   -0.16679E-04  4304   0.597E-02    0.580E-02
DAV:  11    -0.474182643046E+03    0.49638E-04   -0.21909E-05  3640   0.295E-02    0.450E-02
DAV:  12    -0.474182675413E+03   -0.32366E-04   -0.77394E-06  3504   0.188E-02    0.286E-02
DAV:  13    -0.474182665098E+03    0.10315E-04   -0.42305E-06  3504   0.993E-03
   1 F= -.47418267E+03 E0= -.47418267E+03  d E =-.409893E-18

S4, as DFT relaxed it:
P1; a 9.158, b 10.097, c 13.310, α 79.3, β 74.5, γ 90.0
Cs 0.747 0.385 0.019
Cs 0.227 0.322 0.744
Cs 0.711 0.660 0.258
Cs 0.212 0.535 0.022
Cs 0.789 0.940 0.495
Cs 0.266 0.800 0.253
Cs 0.760 0.155 0.764
Cs 0.262 0.121 0.464
Na 0.609 0.569 0.746
Na 0.016 0.960 0.990
Na 0.629 0.813 0.972
Na 0.666 0.071 0.224
Na 0.375 0.684 0.539
Na 0.991 0.527 0.521
Na 0.377 0.909 0.769
Na 0.998 0.742 0.755
Li 0.352 0.148 0.008
Ga 0.970 0.292 0.309
Cu 0.086 0.153 0.198
Ag 0.575 0.363 0.502
Cl 0.898 0.483 0.743
Cl 0.091 0.219 0.015
Cl 0.311 0.658 0.749
Cl 0.485 0.340 0.886
Cl 0.716 0.035 0.027
Cl 0.910 0.708 0.981
Cl 0.025 0.527 0.295
Cl 0.335 0.928 0.973
Cl 0.494 0.601 0.111
Cl 0.692 0.299 0.310
Cl 0.945 0.948 0.224
Cl 0.098 0.780 0.529
Cl 0.349 0.144 0.186
Cl 0.510 0.890 0.385
Cl 0.675 0.584 0.533
Cl 0.912 0.266 0.501
Cl 0.096 0.001 0.760
Cl 0.311 0.462 0.473
Cl 0.505 0.129 0.620
Cl 0.682 0.818 0.764
Cs has 6 or 7 Cl at 3.23–3.79 Å; Na has 5 or 6 Cl at 2.62–3.14 Å; Li has 4 Cl at 2.35–2.47 Å; Ga has 3 Cl at 2.38–2.54 Å; Cu has 3 Cl at 2.36–2.40 Å; Ag has 4 Cl at 2.56–2.71 Å; Ga–Cu contacts of 2.29 Å.

The relaxation of S4 on the coarser k-mesh, printed by the script:
step   energy/eV  volume/Å³  force/(eV/Å)  pressure/GPa  cycles
   1  -474.14273   1169.063         0.266         0.024      13
   2  -474.12359   1145.833        0.2592          0.43      12
   3    -474.169   1164.037        0.0219         0.055      14

VASP's OSZICAR for S4, on the final 3×3×2 k-mesh:
       N       E                     dE             d eps       ncg     rms          rms(c)
DAV:   1    -0.474282615707E+03   -0.47428E+03   -0.91161E+00  5024   0.130E+01    0.618E+00
DAV:   2    -0.474204786520E+03    0.77829E-01   -0.19663E+00  5984   0.108E+01    0.433E+00
DAV:   3    -0.474174914658E+03    0.29872E-01   -0.58567E-01  6760   0.389E+00    0.284E+00
DAV:   4    -0.474172740150E+03    0.21745E-02   -0.94381E-02  6936   0.139E+00    0.187E+00
DAV:   5    -0.474173663008E+03   -0.92286E-03   -0.23928E-02  6360   0.698E-01    0.149E+00
DAV:   6    -0.474172971907E+03    0.69110E-03   -0.13863E-02  6480   0.375E-01    0.478E-01
DAV:   7    -0.474172072803E+03    0.89910E-03   -0.31772E-03  6704   0.339E-01    0.223E-01
DAV:   8    -0.474172407794E+03   -0.33499E-03   -0.20514E-03  6112   0.136E-01    0.374E-01
DAV:   9    -0.474172422496E+03   -0.14702E-04   -0.22896E-04  5160   0.368E-02    0.401E-01
DAV:  10    -0.474172361652E+03    0.60844E-04   -0.24314E-05  4160   0.370E-02    0.336E-01
DAV:  11    -0.474172250727E+03    0.11093E-03   -0.14309E-04  5456   0.456E-02    0.771E-02
DAV:  12    -0.474172216827E+03    0.33900E-04   -0.50146E-05  4776   0.316E-02    0.150E-01
DAV:  13    -0.474172191004E+03    0.25823E-04   -0.13859E-05  3744   0.190E-02    0.200E-01
DAV:  14    -0.474172186484E+03    0.45199E-05   -0.49831E-06  3480   0.154E-02
   1 F= -.47417219E+03 E0= -.47417219E+03  d E =-.837001E-78

S5, as DFT relaxed it:
P1; a 9.144, b 10.096, c 13.305, α 79.3, β 74.9, γ 89.7
Cs 0.747 0.397 0.022
Cs 0.229 0.322 0.750
Cs 0.706 0.662 0.262
Cs 0.209 0.532 0.025
Cs 0.785 0.942 0.495
Cs 0.255 0.805 0.256
Cs 0.766 0.160 0.760
Cs 0.258 0.125 0.468
Na 0.609 0.570 0.749
Na 0.015 0.968 0.992
Na 0.623 0.814 0.973
Na 0.656 0.077 0.226
Na 0.371 0.687 0.542
Na 0.989 0.530 0.523
Na 0.377 0.910 0.772
Na 0.998 0.745 0.757
Li 0.427 0.128 0.014
Ga 0.965 0.295 0.308
Cu 0.079 0.160 0.192
Ag 0.571 0.365 0.506
Cl 0.899 0.486 0.746
Cl 0.073 0.226 0.015
Cl 0.310 0.659 0.752
Cl 0.488 0.338 0.891
Cl 0.688 0.046 0.027
Cl 0.906 0.718 0.985
Cl 0.023 0.529 0.296
Cl 0.332 0.930 0.976
Cl 0.488 0.607 0.114
Cl 0.684 0.303 0.313
Cl 0.934 0.954 0.222
Cl 0.094 0.784 0.531
Cl 0.339 0.149 0.190
Cl 0.505 0.892 0.387
Cl 0.672 0.586 0.537
Cl 0.910 0.268 0.500
Cl 0.095 0.003 0.763
Cl 0.306 0.464 0.479
Cl 0.504 0.131 0.623
Cl 0.682 0.821 0.765
Cs has 6 or 7 Cl at 3.23–3.79 Å; Na has 5 or 6 Cl at 2.61–3.11 Å; Li has 4 Cl at 2.33–2.56 Å; Ga has 3 Cl at 2.39–2.56 Å; Cu has 3 Cl at 2.34–2.38 Å; Ag has 4 Cl at 2.56–2.70 Å; Ga–Cu contacts of 2.29 Å.

The relaxation of S5 on the coarser k-mesh, printed by the script:
step   energy/eV  volume/Å³  force/(eV/Å)  pressure/GPa  cycles
   1  -474.10661   1169.174        0.2654         0.022      18
   2  -474.08747   1145.942        0.2643         0.432      12
   3  -474.13472   1163.951        0.0253         0.061      15

VASP's OSZICAR for S5, on the final 3×3×2 k-mesh:
       N       E                     dE             d eps       ncg     rms          rms(c)
DAV:   1    -0.474171692269E+03   -0.47417E+03   -0.83497E+00  5112   0.128E+01    0.528E+00
DAV:   2    -0.474149028562E+03    0.22664E-01   -0.96037E-01  6424   0.718E+00    0.394E+00
DAV:   3    -0.474143907396E+03    0.51212E-02   -0.32700E-01  6464   0.354E+00    0.243E+00
DAV:   4    -0.474139846479E+03    0.40609E-02   -0.15367E-01  6688   0.178E+00    0.167E+00
DAV:   5    -0.474138883551E+03    0.96293E-03   -0.34652E-02  6872   0.118E+00    0.148E+00
DAV:   6    -0.474138598385E+03    0.28517E-03   -0.98748E-03  6928   0.303E-01    0.128E+00
DAV:   7    -0.474137625874E+03    0.97251E-03   -0.44394E-03  6800   0.516E-01    0.633E-01
DAV:   8    -0.474137576603E+03    0.49271E-04   -0.39453E-03  6432   0.373E-01    0.340E-01
DAV:   9    -0.474137537768E+03    0.38835E-04   -0.45924E-04  5792   0.510E-02    0.319E-01
DAV:  10    -0.474137382025E+03    0.15574E-03   -0.73447E-05  4480   0.680E-02    0.501E-02
DAV:  11    -0.474137404983E+03   -0.22958E-04   -0.71236E-05  5056   0.282E-02    0.487E-02
DAV:  12    -0.474137381518E+03    0.23465E-04   -0.57679E-06  3432   0.109E-02    0.129E-02
DAV:  13    -0.474137384215E+03   -0.26965E-05   -0.31803E-06  3440   0.133E-02
   1 F= -.47413738E+03 E0= -.47413738E+03  d E =-.138128E-55

S6, as DFT relaxed it:
P1; a 9.162, b 10.101, c 13.306, α 79.2, β 74.7, γ 89.9
Cs 0.758 0.385 0.022
Cs 0.239 0.332 0.743
Cs 0.699 0.652 0.265
Cs 0.217 0.539 0.009
Cs 0.786 0.943 0.492
Cs 0.256 0.789 0.257
Cs 0.779 0.165 0.759
Cs 0.273 0.129 0.473
Na 0.627 0.582 0.734
Na 0.397 0.129 0.005
Na 0.011 0.958 0.992
Na 0.620 0.800 0.974
Na 0.639 0.060 0.232
Na 0.003 0.529 0.520
Na 0.385 0.911 0.764
Na 0.002 0.751 0.754
Li 0.338 0.701 0.536
Ga 0.966 0.288 0.305
Cu 0.078 0.145 0.196
Ag 0.587 0.372 0.507
Cl 0.913 0.490 0.744
Cl 0.100 0.213 0.012
Cl 0.328 0.671 0.721
Cl 0.505 0.360 0.875
Cl 0.688 0.035 0.027
Cl 0.904 0.710 0.980
Cl 0.024 0.521 0.283
Cl 0.321 0.889 0.976
Cl 0.488 0.586 0.115
Cl 0.680 0.288 0.319
Cl 0.931 0.944 0.221
Cl 0.097 0.788 0.529
Cl 0.334 0.129 0.209
Cl 0.495 0.873 0.400
Cl 0.708 0.586 0.526
Cl 0.927 0.266 0.496
Cl 0.104 0.007 0.762
Cl 0.325 0.491 0.477
Cl 0.515 0.140 0.626
Cl 0.689 0.829 0.763
Cs has 7 or 8 Cl at 3.25–3.97 Å; Na has 5 or 6 Cl at 2.61–3.13 Å; Li has 4 Cl at 2.39–2.42 Å; Ga has 3 Cl at 2.37–2.58 Å; Cu has 3 Cl at 2.36–2.40 Å; Ag has 4 Cl at 2.52–2.77 Å; Ga–Cu contacts of 2.28 Å.

The relaxation of S6 on the coarser k-mesh, printed by the script:
step   energy/eV  volume/Å³  force/(eV/Å)  pressure/GPa  cycles
   1   -474.1191   1167.814         0.266          0.02      18
   2  -474.10246   1144.609        0.2611         0.422      11
   3  -474.14303   1162.223        0.0379         0.123      11
   4   -474.1439   1164.589        0.0329         0.119      12
   5  -474.14302   1168.631        0.0114        -0.054      17
   6  -474.14442   1165.382        0.0166         0.042      12

VASP's OSZICAR for S6, on the final 3×3×2 k-mesh:
       N       E                     dE             d eps       ncg     rms          rms(c)
DAV:   1    -0.474192303485E+03   -0.47419E+03   -0.84459E+00  5040   0.118E+01    0.537E+00
DAV:   2    -0.474150801121E+03    0.41502E-01   -0.67930E-01  6472   0.640E+00    0.392E+00
DAV:   3    -0.474152807253E+03   -0.20061E-02   -0.25615E-01  6936   0.304E+00    0.236E+00
DAV:   4    -0.474153763734E+03   -0.95648E-03   -0.15581E-01  7120   0.222E+00    0.151E+00
DAV:   5    -0.474149726638E+03    0.40371E-02   -0.57038E-02  6856   0.136E+00    0.147E+00
DAV:   6    -0.474150528452E+03   -0.80181E-03   -0.60767E-03  5808   0.164E-01    0.174E+00
DAV:   7    -0.474150038116E+03    0.49034E-03   -0.80737E-03  6880   0.468E-01    0.140E+00
DAV:   8    -0.474148951534E+03    0.10866E-02   -0.28966E-03  7024   0.263E-01    0.977E-01
DAV:   9    -0.474148531994E+03    0.41954E-03   -0.74658E-04  6280   0.798E-02    0.791E-01
DAV:  10    -0.474148212100E+03    0.31989E-03   -0.34238E-04  6296   0.106E-01    0.539E-01
DAV:  11    -0.474148123848E+03    0.88252E-04   -0.12932E-04  4920   0.579E-02    0.490E-01
DAV:  12    -0.474147862520E+03    0.26133E-03   -0.20681E-04  5920   0.105E-01    0.142E-01
DAV:  13    -0.474147928105E+03   -0.65585E-04   -0.75131E-05  4848   0.357E-02    0.237E-01
DAV:  14    -0.474147848677E+03    0.79427E-04   -0.21904E-05  3864   0.367E-02    0.975E-02
DAV:  15    -0.474147831408E+03    0.17269E-04   -0.24484E-05  3968   0.197E-02    0.736E-02
DAV:  16    -0.474147800953E+03    0.30456E-04   -0.15583E-05  3560   0.201E-02    0.160E-02
DAV:  17    -0.474147811818E+03   -0.10865E-04   -0.81034E-06  3184   0.146E-02
   1 F= -.47414781E+03 E0= -.47414781E+03  d E =-.232579E-56

S7, as DFT relaxed it:
P1; a 9.168, b 10.096, c 13.239, α 79.7, β 75.2, γ 89.6
Cs 0.747 0.389 0.023
Cs 0.224 0.330 0.749
Cs 0.700 0.662 0.264
Cs 0.210 0.537 0.027
Cs 0.775 0.940 0.503
Cs 0.254 0.801 0.255
Cs 0.763 0.165 0.766
Cs 0.248 0.118 0.480
Na 0.607 0.583 0.751
Na 0.384 0.124 0.009
Na 0.997 0.962 0.996
Na 0.638 0.072 0.228
Na 0.365 0.684 0.542
Na 0.982 0.530 0.524
Na 0.369 0.910 0.779
Na 0.998 0.748 0.759
Li 0.659 0.800 0.972
Ga 0.957 0.295 0.311
Cu 0.072 0.156 0.199
Ag 0.566 0.363 0.508
Cl 0.896 0.491 0.747
Cl 0.082 0.219 0.016
Cl 0.307 0.664 0.751
Cl 0.490 0.355 0.884
Cl 0.674 0.017 0.030
Cl 0.902 0.711 0.983
Cl 0.015 0.530 0.299
Cl 0.286 0.893 0.986
Cl 0.507 0.628 0.093
Cl 0.677 0.301 0.314
Cl 0.924 0.955 0.228
Cl 0.087 0.782 0.532
Cl 0.330 0.148 0.208
Cl 0.498 0.890 0.392
Cl 0.666 0.585 0.540
Cl 0.902 0.268 0.503
Cl 0.088 0.007 0.764
Cl 0.302 0.462 0.477
Cl 0.498 0.132 0.631
Cl 0.674 0.828 0.785
Cs has 7 Cl at 3.25–3.80 Å; Na has 5 or 6 Cl at 2.60–3.02 Å; Li has 4 Cl at 2.33–2.47 Å; Ga has 3 Cl at 2.40–2.56 Å; Cu has 3 Cl at 2.36–2.39 Å; Ag has 4 Cl at 2.57–2.71 Å; Ga–Cu contacts of 2.29 Å.

The relaxation of S7 on the coarser k-mesh, printed by the script:
step   energy/eV  volume/Å³  force/(eV/Å)  pressure/GPa  cycles
   1   -474.0889   1170.515        0.2627         0.024      17
   2  -474.07271   1147.255        0.2562         0.425      11
   3  -474.11485   1164.365        0.0219         0.058      15

VASP's OSZICAR for S7, on the final 3×3×2 k-mesh:
       N       E                     dE             d eps       ncg     rms          rms(c)
DAV:   1    -0.474152168385E+03   -0.47415E+03   -0.83369E+00  5040   0.121E+01    0.527E+00
DAV:   2    -0.474124920441E+03    0.27248E-01   -0.71417E-01  6352   0.611E+00    0.390E+00
DAV:   3    -0.474119344575E+03    0.55759E-02   -0.19815E-01  6736   0.287E+00    0.221E+00
DAV:   4    -0.474120192874E+03   -0.84830E-03   -0.73933E-02  6664   0.205E+00    0.147E+00
DAV:   5    -0.474121059269E+03   -0.86640E-03   -0.24055E-02  6720   0.483E-01    0.128E+00
DAV:   6    -0.474119551873E+03    0.15074E-02   -0.76906E-03  7104   0.562E-01    0.110E+00
DAV:   7    -0.474117977821E+03    0.15741E-02   -0.11210E-02  6896   0.780E-01    0.539E-01
DAV:   8    -0.474118023613E+03   -0.45792E-04   -0.34921E-03  5976   0.302E-01    0.179E-01
DAV:   9    -0.474117960073E+03    0.63540E-04   -0.46132E-04  6144   0.538E-02    0.121E-01
DAV:  10    -0.474117863756E+03    0.96316E-04   -0.98588E-05  3936   0.589E-02    0.759E-02
DAV:  11    -0.474117923866E+03   -0.60109E-04   -0.55890E-05  4456   0.318E-02    0.395E-02
DAV:  12    -0.474117901203E+03    0.22662E-04   -0.85639E-06  3512   0.147E-02    0.618E-03
DAV:  13    -0.474117908171E+03   -0.69675E-05   -0.37564E-06  3520   0.104E-02
   1 F= -.47411791E+03 E0= -.47411791E+03  d E =-.736494E-50

S425, as DFT relaxed it:
P1; a 9.950, b 10.002, c 12.409, α 98.4, β 96.5, γ 112.4
Cs 0.419 0.371 0.610
Cs 0.103 0.043 0.377
Cs 0.164 0.613 0.626
Cs 0.850 0.302 0.377
Cs 0.905 0.857 0.615
Cs 0.600 0.546 0.364
Cs 0.672 0.116 0.626
Cs 0.358 0.800 0.377
Na 0.265 0.705 0.997
Na 0.850 0.553 0.844
Na 0.021 0.967 0.006
Na 0.940 0.611 0.148
Na 0.595 0.803 0.855
Na 0.761 0.208 0.997
Na 0.676 0.876 0.158
Na 0.509 0.459 0.012
Li 0.409 0.090 0.157
Ga 0.273 0.115 0.809
Cu 0.181 0.301 0.204
Ag 0.116 0.275 0.838
Cl 0.007 0.447 0.967
Cl 0.291 0.995 0.624
Cl 0.226 0.424 0.374
Cl 0.355 0.539 0.847
Cl 0.176 0.865 0.151
Cl 0.767 0.711 0.000
Cl 0.043 0.238 0.618
Cl 0.984 0.676 0.379
Cl 0.113 0.818 0.846
Cl 0.927 0.127 0.155
Cl 0.515 0.968 0.019
Cl 0.788 0.488 0.623
Cl 0.734 0.929 0.383
Cl 0.854 0.043 0.850
Cl 0.691 0.379 0.149
Cl 0.284 0.226 0.074
Cl 0.537 0.742 0.626
Cl 0.475 0.167 0.360
Cl 0.563 0.276 0.845
Cl 0.430 0.635 0.153
Cs has 8 Cl at 3.32–3.85 Å; Na has 5 or 6 Cl at 2.67–3.13 Å; Li has 4 Cl at 2.43–2.53 Å; Ga has 3 Cl at 2.49–2.91 Å; Cu has 3 Cl at 2.19–2.40 Å; Ag has 4 Cl at 2.69–2.79 Å.

The relaxation of S425 on the coarser k-mesh, printed by the script:
step   energy/eV  volume/Å³  force/(eV/Å)  pressure/GPa  cycles
   1  -473.69614   1111.728        0.2443         0.016      17
   2  -473.68473   1089.637        0.2426         0.435      13
   3   -473.7278   1107.226        0.1603         0.057      14
   4  -473.75661   1102.892        0.1043          0.11      22
   5  -473.77834    1099.19        0.1213         0.162      24
   6  -473.79059   1100.818        0.1883         0.174      20
   7  -473.79187   1104.814        0.2121         0.129      14
   8   -473.8045   1104.819        0.0917         0.095      14
   9  -473.80781   1103.536        0.1522         0.107      13
  10  -473.81542   1105.103         0.054         0.092      14
  11  -473.82091   1107.223        0.0447         0.073      14
  12  -473.82117   1110.129        0.0758         0.064      12
  13  -473.82331   1110.195        0.0272         0.049      14

VASP's OSZICAR for S425, on the final 3×3×2 k-mesh:
       N       E                     dE             d eps       ncg     rms          rms(c)
DAV:   1    -0.473938184405E+03   -0.47394E+03   -0.91284E+00  5536   0.178E+01    0.552E+00
DAV:   2    -0.473875869310E+03    0.62315E-01   -0.17758E+00  6040   0.810E+00    0.394E+00
DAV:   3    -0.473837902978E+03    0.37966E-01   -0.38979E-01  6896   0.428E+00    0.268E+00
DAV:   4    -0.473830781077E+03    0.71219E-02   -0.13464E-01  6104   0.137E+00    0.173E+00
DAV:   5    -0.473827423298E+03    0.33578E-02   -0.48252E-02  7016   0.139E+00    0.164E+00
DAV:   6    -0.473824509240E+03    0.29141E-02   -0.11095E-02  6520   0.560E-01    0.141E+00
DAV:   7    -0.473822169901E+03    0.23393E-02   -0.12633E-02  6592   0.520E-01    0.286E-01
DAV:   8    -0.473822138372E+03    0.31529E-04   -0.58096E-03  5952   0.209E-01    0.261E-01
DAV:   9    -0.473822031021E+03    0.10735E-03   -0.85675E-04  7048   0.120E-01    0.122E-01
DAV:  10    -0.473822018039E+03    0.12982E-04   -0.39658E-04  5936   0.112E-01    0.609E-02
DAV:  11    -0.473822071003E+03   -0.52964E-04   -0.82832E-05  4856   0.365E-02    0.130E-01
DAV:  12    -0.473821993103E+03    0.77901E-04   -0.12114E-04  4624   0.244E-02    0.115E-01
DAV:  13    -0.473822098369E+03   -0.10527E-03   -0.57580E-05  4832   0.422E-02    0.173E-01
DAV:  14    -0.473822092904E+03    0.54649E-05   -0.10124E-05  3352   0.118E-02
   1 F= -.47382209E+03 E0= -.47382209E+03  d E =-.545549E-69

Cs3Na2Cl5, as DFT relaxed it:
Immm; a 4.232, b 5.614, c 25.847, α 90.0, β 90.0, γ 90.0
Cs 4j 0.000 0.500 0.113
Cs 2a 0.000 0.000 0.000
Na 4j 0.000 0.500 0.285
Cl 4i 0.500 0.500 0.221
Cl 4j 0.000 0.500 0.388
Cl 2c 0.500 0.500 0.000
Cs has 8 Cl at 3.50–3.60 Å; Na has 5 Cl at 2.68–2.81 Å.

The relaxation of Cs3Na2Cl5 on the coarser k-mesh, printed by the script:
step   energy/eV  volume/Å³  force/(eV/Å)  pressure/GPa  cycles
   1  -136.29037    316.029        0.0292        -0.523      12
   2  -136.30488     309.75        0.0314        -0.132      12
   3  -136.30727        307         0.003         0.066      12

VASP's OSZICAR for Cs3Na2Cl5, on the final 6×4×2 k-mesh:
       N       E                     dE             d eps       ncg     rms          rms(c)
DAV:   1    -0.136331650159E+03   -0.13633E+03   -0.18407E+00  3032   0.884E+00    0.261E+00
DAV:   2    -0.136336788044E+03   -0.51379E-02   -0.37744E-01  3224   0.321E+00    0.196E+00
DAV:   3    -0.136319202805E+03    0.17585E-01   -0.26956E-02  3304   0.102E+00    0.969E-01
DAV:   4    -0.136310891787E+03    0.83110E-02   -0.16261E-02  3344   0.702E-01    0.318E-01
DAV:   5    -0.136308774465E+03    0.21173E-02   -0.68659E-03  3280   0.361E-01    0.201E-01
DAV:   6    -0.136308366027E+03    0.40844E-03   -0.82917E-04  3472   0.128E-01    0.141E-01
DAV:   7    -0.136307876773E+03    0.48925E-03   -0.19362E-04  3224   0.100E-01    0.495E-02
DAV:   8    -0.136307666927E+03    0.20985E-03   -0.27352E-04  3280   0.946E-02    0.286E-02
DAV:   9    -0.136307614155E+03    0.52772E-04   -0.25251E-04  3424   0.791E-02    0.187E-02
DAV:  10    -0.136307627454E+03   -0.13300E-04   -0.13017E-04  2848   0.367E-02    0.139E-02
DAV:  11    -0.136307627314E+03    0.13988E-06   -0.25947E-06  2376   0.896E-03
   1 F= -.13630763E+03 E0= -.13630763E+03  d E =-.442651E-12

Cs2NaGaCl6, as DFT relaxed it:
Fm-3m; a 10.234, b 10.234, c 10.234, α 90.0, β 90.0, γ 90.0
Cs 8c 0.250 0.250 0.750
Na 4b 0.500 0.000 0.000
Ga 4a 0.000 0.000 0.000
Cl 24e 0.232 0.000 0.000
Cs has 12 Cl at 3.62 Å; Na has 6 Cl at 2.74 Å; Ga has 6 Cl at 2.38 Å.

The relaxation of Cs2NaGaCl6 on the coarser k-mesh, printed by the script:
step   energy/eV  volume/Å³  force/(eV/Å)  pressure/GPa  cycles
   1  -121.00708    276.546        0.0376        -0.626      16
   2  -121.02499    271.052        0.0433         -0.13      13
   3  -121.02763    267.965         0.004         0.091      11

VASP's OSZICAR for Cs2NaGaCl6, on the final 4×4×4 k-mesh:
       N       E                     dE             d eps       ncg     rms          rms(c)
DAV:   1    -0.121036481939E+03   -0.12104E+03   -0.21225E+00  1088   0.102E+01    0.270E+00
DAV:   2    -0.121027348218E+03    0.91337E-02   -0.16087E-01  1392   0.388E+00    0.241E+00
DAV:   3    -0.121029653051E+03   -0.23048E-02   -0.14051E-02  1512   0.671E-01    0.186E+00
DAV:   4    -0.121029829801E+03   -0.17675E-03   -0.78178E-03  1520   0.456E-01    0.678E-01
DAV:   5    -0.121029587617E+03    0.24218E-03   -0.77269E-04  1528   0.123E-01    0.457E-01
DAV:   6    -0.121029021376E+03    0.56624E-03   -0.50261E-04  1656   0.110E-01    0.141E-01
DAV:   7    -0.121028914923E+03    0.10645E-03   -0.53670E-05  1480   0.650E-02    0.505E-02
DAV:   8    -0.121028966436E+03   -0.51514E-04   -0.10422E-05  1072   0.155E-02    0.479E-02
DAV:   9    -0.121028911691E+03    0.54746E-04   -0.32325E-06  1024   0.109E-02    0.121E-02
DAV:  10    -0.121028931021E+03   -0.19331E-04   -0.68075E-07   776   0.575E-03    0.775E-03
DAV:  11    -0.121028918140E+03    0.12881E-04   -0.26728E-07   696   0.527E-03    0.902E-03
DAV:  12    -0.121028932240E+03   -0.14100E-04   -0.19627E-07   672   0.472E-03    0.421E-03
DAV:  13    -0.121028929616E+03    0.26243E-05   -0.11938E-07   656   0.238E-03
   1 F= -.12102893E+03 E0= -.12102893E+03  d E =-.751017E-27

Cs3Li2Cl5, as DFT relaxed it:
Imm2; a 4.145, b 23.747, c 5.786, α 90.0, β 90.0, γ 90.0
Cs 4d 0.500 0.376 0.237
Cs 2a 0.000 0.000 0.239
Li 4d 0.500 0.216 0.220
Cl 4d 0.000 0.257 0.328
Cl 4d 0.500 0.119 0.244
Cl 2b 0.500 0.000 0.740
Cs has 8 or 9 Cl at 3.50–3.95 Å; Li has 4 Cl at 2.30–2.38 Å.

The relaxation of Cs3Li2Cl5 on the coarser k-mesh, printed by the script:
step   energy/eV  volume/Å³  force/(eV/Å)  pressure/GPa  cycles
   1  -137.98451    294.675        0.0272        -0.662      13
   2  -138.00278     288.82        0.0252        -0.272      10
   3   -138.0089    284.503        0.0104         0.051      10
   4  -138.00924    284.749        0.0021         0.023      13

VASP's OSZICAR for Cs3Li2Cl5, on the final 6×4×2 k-mesh:
       N       E                     dE             d eps       ncg     rms          rms(c)
DAV:   1    -0.138015856361E+03   -0.13802E+03   -0.18782E+00  3232   0.757E+00    0.311E+00
DAV:   2    -0.138013977417E+03    0.18789E-02   -0.10395E-01  3592   0.176E+00    0.198E+00
DAV:   3    -0.138009777507E+03    0.41999E-02   -0.31234E-02  3312   0.997E-01    0.299E-01
DAV:   4    -0.138010319407E+03   -0.54190E-03   -0.10353E-02  3488   0.419E-01    0.292E-01
DAV:   5    -0.138010055883E+03    0.26352E-03   -0.49209E-04  4216   0.118E-01    0.215E-01
DAV:   6    -0.138009754935E+03    0.30095E-03   -0.72296E-04  3552   0.114E-01    0.384E-02
DAV:   7    -0.138009723987E+03    0.30948E-04   -0.12563E-04  3824   0.594E-02    0.279E-02
DAV:   8    -0.138009695028E+03    0.28959E-04   -0.51699E-05  3672   0.382E-02    0.177E-02
DAV:   9    -0.138009675038E+03    0.19990E-04   -0.24865E-05  3864   0.284E-02    0.814E-03
DAV:  10    -0.138009668216E+03    0.68221E-05   -0.10203E-05  3336   0.153E-02    0.579E-03
DAV:  11    -0.138009664694E+03    0.35222E-05   -0.15396E-06  2536   0.857E-03    0.211E-03
DAV:  12    -0.138009664116E+03    0.57795E-06   -0.62854E-07  2040   0.530E-03
   1 F= -.13800966E+03 E0= -.13800966E+03  d E =-.928356E-40

CsGaCl3, as DFT relaxed it:
P-1; a 5.781, b 7.239, c 8.172, α 67.0, β 82.4, γ 87.2
Cs 2i 0.251 0.191 0.174
Ga 2i 0.927 0.604 0.363
Cl 2i 0.196 0.736 0.120
Cl 2i 0.735 0.879 0.365
Cl 2i 0.708 0.431 0.266
Cs has 10 Cl at 3.53–3.79 Å; Ga has 3 Cl at 2.23–2.26 Å.

The relaxation of CsGaCl3 on the coarser k-mesh, printed by the script:
step   energy/eV  volume/Å³  force/(eV/Å)  pressure/GPa  cycles
   1  -126.71982    336.422        0.1367         -0.75      16
   2  -126.75032    329.725        0.1396        -0.575      11
   3  -126.78626    318.974        0.1139        -0.217      11
   4  -126.79397    310.399        0.0491         0.118      11
   5  -126.79701    310.387        0.0225         0.144      11
   6  -126.79827    313.306        0.0143        -0.014      18
   7  -126.79877    311.944        0.0056         0.032      14

VASP's OSZICAR for CsGaCl3, on the final 4×4×3 k-mesh:
       N       E                     dE             d eps       ncg     rms          rms(c)
DAV:   1    -0.126822216729E+03   -0.12682E+03   -0.25667E+00  3996   0.133E+01    0.400E+00
DAV:   2    -0.126793720592E+03    0.28496E-01   -0.23431E-01  4992   0.824E+00    0.330E+00
DAV:   3    -0.126799979379E+03   -0.62588E-02   -0.54551E-02  6024   0.165E+00    0.246E+00
DAV:   4    -0.126799813181E+03    0.16620E-03   -0.11656E-02  5816   0.119E+00    0.893E-01
DAV:   5    -0.126799454755E+03    0.35843E-03   -0.13747E-03  5324   0.353E-01    0.305E-01
DAV:   6    -0.126799224452E+03    0.23030E-03   -0.24794E-04  5952   0.113E-01    0.318E-02
DAV:   7    -0.126799250748E+03   -0.26296E-04   -0.43253E-05  4200   0.349E-02    0.288E-02
DAV:   8    -0.126799217598E+03    0.33150E-04   -0.89819E-06  3584   0.130E-02    0.183E-02
DAV:   9    -0.126799233960E+03   -0.16362E-04   -0.12034E-06  3120   0.931E-03    0.710E-03
DAV:  10    -0.126799216892E+03    0.17068E-04   -0.50584E-07  2968   0.789E-03    0.163E-02
DAV:  11    -0.126799231344E+03   -0.14451E-04   -0.34017E-07  3104   0.842E-03    0.486E-03
DAV:  12    -0.126799226753E+03    0.45907E-05   -0.20951E-07  2944   0.320E-03    0.737E-04
DAV:  13    -0.126799226164E+03    0.58861E-06   -0.15523E-07  2584   0.341E-03
   1 F= -.12679923E+03 E0= -.12679923E+03  d E =-.103327E-25

Cs2AgCl3, as DFT relaxed it:
Pnma; a 13.097, b 4.511, c 13.683, α 90.0, β 90.0, γ 90.0
Cs 4c 0.673 0.250 0.019
Cs 4c 0.012 0.250 0.827
Ag 4c 0.755 0.250 0.301
Cl 4c 0.637 0.250 0.451
Cl 4c 0.942 0.250 0.359
Cl 4c 0.776 0.250 0.710
Cs has 7 Cl at 3.44–3.52 Å; Ag has 4 Cl at 2.57–2.61 Å.

The relaxation of Cs2AgCl3 on the coarser k-mesh, printed by the script:
step   energy/eV  volume/Å³  force/(eV/Å)  pressure/GPa  cycles
   1  -396.39424    837.914         0.052        -0.531      11
   2  -396.43939    821.265        0.0558         -0.19      13
   3  -396.45259    808.379         0.008         0.063      12

VASP's OSZICAR for Cs2AgCl3, on the final 5×2×2 k-mesh:
       N       E                     dE             d eps       ncg     rms          rms(c)
DAV:   1    -0.396533196529E+03   -0.39653E+03   -0.66602E+00  4456   0.121E+01    0.474E+00
DAV:   2    -0.396477461198E+03    0.55735E-01   -0.41442E-01  5624   0.750E+00    0.352E+00
DAV:   3    -0.396484666093E+03   -0.72049E-02   -0.17178E-01  5684   0.204E+00    0.165E+00
DAV:   4    -0.396484193750E+03    0.47234E-03   -0.47543E-02  5504   0.241E+00    0.641E-01
DAV:   5    -0.396484213271E+03   -0.19521E-04   -0.77786E-03  5288   0.510E-01    0.298E-01
DAV:   6    -0.396483499994E+03    0.71328E-03   -0.25400E-03  5416   0.575E-01    0.949E-02
DAV:   7    -0.396483629139E+03   -0.12914E-03   -0.13578E-03  5388   0.149E-01    0.577E-02
DAV:   8    -0.396483626691E+03    0.24487E-05   -0.13001E-05  2824   0.368E-02
   1 F= -.39648363E+03 E0= -.39648363E+03  d E =-.516942E-29

CsCu2Cl3, as DFT relaxed it:
Cmcm; a 9.153, b 11.766, c 5.473, α 90.0, β 90.0, γ 90.0
Cs 4c 0.500 0.827 0.750
Cu 8e 0.856 0.000 0.000
Cl 4c 0.500 0.374 0.750
Cl 8g 0.720 0.116 0.750
Cs has 10 Cl at 3.47–3.95 Å; Cu has 4 Cl at 2.30–2.41 Å.

The relaxation of CsCu2Cl3 on the coarser k-mesh, printed by the script:
step   energy/eV  volume/Å³  force/(eV/Å)  pressure/GPa  cycles
   1  -143.37912    313.896        0.0448        -0.745      10
   2  -143.41172    307.639        0.0505        -0.455      12
   3  -143.46824    299.648        0.0132        -0.162      13
   4  -143.48524    293.852        0.0222         0.065      13
   5   -143.4892    293.925         0.012         0.058      11
   6  -143.48929    294.699        0.0067         0.046      12

VASP's OSZICAR for CsCu2Cl3, on the final 4×3×3 k-mesh:
       N       E                     dE             d eps       ncg     rms          rms(c)
DAV:   1    -0.143630161396E+03   -0.14363E+03   -0.32219E+00  2120   0.102E+01    0.468E+00
DAV:   2    -0.143531901614E+03    0.98260E-01   -0.16080E+00  2248   0.150E+01    0.281E+00
DAV:   3    -0.143504321175E+03    0.27580E-01   -0.23376E-01  2456   0.543E+00    0.126E+00
DAV:   4    -0.143506536478E+03   -0.22153E-02   -0.28578E-02  2848   0.102E+00    0.268E-01
DAV:   5    -0.143505823228E+03    0.71325E-03   -0.67591E-03  2592   0.897E-01    0.111E-01
DAV:   6    -0.143505787845E+03    0.35383E-04   -0.85501E-04  2648   0.153E-01    0.474E-02
DAV:   7    -0.143505809914E+03   -0.22069E-04   -0.17680E-04  2928   0.702E-02    0.333E-02
DAV:   8    -0.143505810945E+03   -0.10308E-05   -0.15349E-05  1960   0.406E-02
   1 F= -.14350581E+03 E0= -.14350581E+03  d E =-.801852E-17

LiCl, as DFT relaxed it:
Fm-3m; a 5.085, b 5.085, c 5.085, α 90.0, β 90.0, γ 90.0
Li 4a 0.000 0.000 0.000
Cl 4b 0.500 0.000 0.000
Li has 6 Cl at 2.54 Å.

The relaxation of LiCl on the coarser k-mesh, printed by the script:
step  energy/eV  volume/Å³  force/(eV/Å)  pressure/GPa  cycles
   1  -14.03651     33.996             0        -1.103       7
   2     -14.04      33.32             0        -0.402       8
   3  -14.04062     32.876             0         0.093       7

VASP's OSZICAR for LiCl, on the final 8×8×8 k-mesh:
       N       E                     dE             d eps       ncg     rms          rms(c)
DAV:   1    -0.140452057612E+02   -0.14045E+02   -0.31390E-01  1856   0.234E+00    0.126E+00
DAV:   2    -0.140405146663E+02    0.46911E-02   -0.20131E-02  2672   0.398E-01    0.824E-01
DAV:   3    -0.140409396320E+02   -0.42497E-03   -0.70341E-03  2304   0.232E-01    0.263E-01
DAV:   4    -0.140410336029E+02   -0.93971E-04   -0.39050E-04  2240   0.702E-02    0.108E-01
DAV:   5    -0.140410548849E+02   -0.21282E-04   -0.58740E-05  2304   0.401E-02    0.173E-02
DAV:   6    -0.140410526268E+02    0.22581E-05   -0.79428E-07  2512   0.414E-03    0.617E-03
DAV:   7    -0.140410518927E+02    0.73414E-06   -0.60251E-08  1776   0.110E-03    0.815E-04
DAV:   8    -0.140410520762E+02   -0.18359E-06   -0.65505E-09  1456   0.539E-04
   1 F= -.14041052E+02 E0= -.14041052E+02  d E =-.147204E-29
